# More states and competing phases in DFT: K7Na7Tl7Ag7Hg8O18

DFT here is VASP in r²SCAN+rVV10.

Ag8Hg3, as DFT relaxed it:
C2/m; a 9.383, b 4.200, c 10.377, α 90.0, β 103.9, γ 90.0
Ag 4i 0.225 0.500 0.089
Ag 4i 0.045 0.500 0.818
Ag 4i 0.319 0.500 0.729
Ag 4i 0.138 0.500 0.453
Hg 2a 0.000 0.000 0.000
Hg 4i 0.406 0.500 0.361
Ag has 12 neighbours at 2.90–3.01 Å; Hg has 12 neighbours at 2.90–3.01 Å.

The relaxation of Ag8Hg3 on the coarser k-mesh, printed by the script:
step   energy/eV  volume/Å³  force/(eV/Å)  pressure/GPa  cycles
   1  -296.05994    202.937        0.0475        -2.123      10
   2  -296.11138    200.351        0.0242        -0.955      11
   3  -296.12671    197.475         0.016         0.441      12
   4  -296.12719    198.286        0.0058        -0.026      15
   5  -296.12756    198.289        0.0149         0.193      13
   6  -296.12729    198.488        0.0098         -0.09      16
   7  -296.12751    198.437        0.0055        -0.055      15

VASP's OSZICAR for Ag8Hg3, on the final 9×7×4 k-mesh:
       N       E                     dE             d eps       ncg     rms          rms(c)
DAV:   1    -0.296285535246E+03   -0.29629E+03   -0.36123E+00 43368   0.161E+01    0.315E+00
DAV:   2    -0.296172363990E+03    0.11317E+00   -0.61786E-01 48320   0.841E+00    0.134E+00
DAV:   3    -0.296173941409E+03   -0.15774E-02   -0.50575E-02 50704   0.159E+00    0.712E-01
DAV:   4    -0.296171925351E+03    0.20161E-02   -0.48905E-03 39808   0.790E-01    0.182E-01
DAV:   5    -0.296171672254E+03    0.25310E-03   -0.79084E-04 54088   0.278E-01    0.737E-02
DAV:   6    -0.296171689037E+03   -0.16783E-04   -0.90412E-05 43264   0.691E-02    0.464E-02
DAV:   7    -0.296171701517E+03   -0.12480E-04   -0.51782E-06 23048   0.286E-02    0.214E-02
DAV:   8    -0.296171717816E+03   -0.16299E-04   -0.58207E-06 20864   0.266E-02    0.322E-03
DAV:   9    -0.296171720078E+03   -0.22626E-05   -0.32750E-06 19240   0.187E-02
   1 F= -.29617172E+03 E0= -.29616438E+03  d E =-.146729E-01

Na2HgO2, as DFT relaxed it:
I4/mmm; a 3.347, b 3.347, c 13.242, α 90.0, β 90.0, γ 90.0
Na 4e 0.000 0.000 0.677
Hg 2a 0.000 0.000 0.000
O 4e 0.000 0.000 0.851
Na has 5 O at 2.30–2.40 Å; Hg has 2 O at 1.98 Å.

The relaxation of Na2HgO2 on the coarser k-mesh, printed by the script:
step  energy/eV  volume/Å³  force/(eV/Å)  pressure/GPa  cycles
   1   -73.0157     76.567        0.1333        -1.442       8
   2  -73.02547     75.045        0.1224        -0.499      12
   3  -73.02785     74.174        0.0039         0.153      12

VASP's OSZICAR for Na2HgO2, on the final 7×7×4 k-mesh:
       N       E                     dE             d eps       ncg     rms          rms(c)
DAV:   1    -0.730367700636E+02   -0.73037E+02   -0.76268E-01  4660   0.119E+01    0.135E+00
DAV:   2    -0.730283934913E+02    0.83766E-02   -0.53102E-02  6800   0.287E+00    0.761E-01
DAV:   3    -0.730263794518E+02    0.20140E-02   -0.45580E-03  6316   0.813E-01    0.212E-01
DAV:   4    -0.730259345898E+02    0.44486E-03   -0.39129E-04  6072   0.305E-01    0.367E-02
DAV:   5    -0.730258328689E+02    0.10172E-03   -0.41839E-05  6520   0.786E-02    0.160E-02
DAV:   6    -0.730257627722E+02    0.70097E-04   -0.37990E-06  4240   0.206E-02    0.756E-03
DAV:   7    -0.730257362096E+02    0.26563E-04   -0.14416E-06  3564   0.124E-02    0.188E-03
DAV:   8    -0.730257363989E+02   -0.18930E-06   -0.49586E-07  2868   0.103E-02
   1 F= -.73025736E+02 E0= -.73025736E+02  d E =-.114773E-48

Ag2Hg, as DFT relaxed it:
Cmcm; a 3.045, b 15.018, c 4.816, α 90.0, β 90.0, γ 90.0
Ag 4c 0.500 0.777 0.750
Ag 4c 0.500 0.559 0.250
Hg 4c 0.000 0.610 0.750
Ag has 12 neighbours at 2.90–3.05 Å; Hg has 12 neighbours at 2.93–3.05 Å.

The relaxation of Ag2Hg on the coarser k-mesh, printed by the script:
step   energy/eV  volume/Å³  force/(eV/Å)  pressure/GPa  cycles
   1  -172.32562    112.384        0.0235        -1.801      10
   2  -172.34145    110.025        0.0191        -0.024      10
   3   -172.3461    109.794        0.0139         0.262      12
   4  -172.34685    110.124        0.0013         0.024      14

VASP's OSZICAR for Ag2Hg, on the final 11×7×5 k-mesh:
       N       E                     dE             d eps       ncg     rms          rms(c)
DAV:   1    -0.172490647762E+03   -0.17249E+03   -0.22526E+00 22313   0.153E+01    0.258E+00
DAV:   2    -0.172393701865E+03    0.96946E-01   -0.40463E-01 24416   0.922E+00    0.136E+00
DAV:   3    -0.172395151755E+03   -0.14499E-02   -0.31848E-02 24928   0.135E+00    0.817E-01
DAV:   4    -0.172393980712E+03    0.11710E-02   -0.39414E-03 21504   0.856E-01    0.126E-01
DAV:   5    -0.172393908437E+03    0.72275E-04   -0.58965E-04 25968   0.372E-01    0.585E-02
DAV:   6    -0.172393928893E+03   -0.20456E-04   -0.79678E-05 25152   0.916E-02    0.303E-02
DAV:   7    -0.172393933507E+03   -0.46142E-05   -0.59321E-06 15440   0.259E-02    0.912E-03
DAV:   8    -0.172393940659E+03   -0.71519E-05   -0.24506E-06 10800   0.193E-02    0.205E-03
DAV:   9    -0.172393942931E+03   -0.22717E-05   -0.10801E-06 10304   0.142E-02    0.101E-03
DAV:  10    -0.172393942789E+03    0.14119E-06   -0.60438E-07 10304   0.101E-02
   1 F= -.17239394E+03 E0= -.17239020E+03  d E =-.749402E-02

Ag2Hg5, as DFT relaxed it:
P4/mbm; a 9.847, b 9.847, c 3.088, α 90.0, β 90.0, γ 90.0
Ag 4h 0.685 0.185 0.500
Hg 2d 0.500 0.000 0.000
Hg 8i 0.204 0.058 0.000
Ag has 12 neighbours at 2.97–3.09 Å; Hg has 10 neighbours at 2.95–3.31 Å.

The relaxation of Ag2Hg5 on the coarser k-mesh, printed by the script:
step   energy/eV  volume/Å³  force/(eV/Å)  pressure/GPa  cycles
   1  -561.34528    309.916         0.039        -1.845      10
   2   -561.4153    303.757        0.0504        -0.898      12
   3  -561.50461     299.18        0.0313         0.003      12
   4  -561.50755    297.906        0.0262         0.323      14
   5   -561.5096    299.026         0.005         0.127      13
   6  -561.50981    299.444        0.0199         0.024      16

VASP's OSZICAR for Ag2Hg5, on the final 11×4×4 k-mesh:
       N       E                     dE             d eps       ncg     rms          rms(c)
DAV:   1    -0.561679546883E+03   -0.56168E+03   -0.35478E+00 15304   0.156E+01    0.338E+00
DAV:   2    -0.561633262836E+03    0.46284E-01   -0.37773E-01 18592   0.450E+00    0.160E+00
DAV:   3    -0.561628539799E+03    0.47230E-02   -0.62686E-02 17744   0.124E+00    0.585E-01
DAV:   4    -0.561627864252E+03    0.67555E-03   -0.36822E-03 15128   0.555E-01    0.273E-01
DAV:   5    -0.561627765006E+03    0.99246E-04   -0.61723E-04 16832   0.179E-01    0.118E-01
DAV:   6    -0.561627669868E+03    0.95138E-04   -0.19077E-04 17184   0.748E-02    0.383E-02
DAV:   7    -0.561627680557E+03   -0.10689E-04   -0.12003E-05  9264   0.229E-02    0.210E-02
DAV:   8    -0.561627686943E+03   -0.63866E-05   -0.45120E-06  7296   0.125E-02    0.282E-03
DAV:   9    -0.561627690983E+03   -0.40397E-05   -0.15880E-06  6864   0.128E-02
   1 F= -.56162769E+03 E0= -.56161594E+03  d E =-.235028E-01
